# Excerpts of the magnetic runs: TaTi4NbVPS16Cl4 (part 1 of 4)

The nominal charges in TaTi4NbVPS16Cl4 are Ta +5, Ti +4, Nb +5, V +5, P +5, S -2 and Cl -1.

Starting structure, polymorph F2 (state F2-1), as r²SCAN+rVV10 relaxed it
atoms  volume (Å³ an atom)
56     19.926

Our DFT code, linear response in r²SCAN+U, polymorph F2, in a first state, with U in = Ti 4.0 eV, V 4.0 eV, cell repeated 1×1×1
Crystal: 56 atoms, lattice volume = 1115.858 Å³
Ti (atom 42 and its equivalents): n₀ = 2.6279, χ₀ = -0.4588 eV⁻¹, χ = -0.1603 eV⁻¹, U = 4.057 eV
Ti (atom 43 and its equivalents): n₀ = 2.4242, χ₀ = -0.5467 eV⁻¹, χ = -0.1582 eV⁻¹, U = 4.455 eV
Ti (atom 44 and its equivalents): n₀ = 2.5585, χ₀ = -0.6898 eV⁻¹, χ = -0.1682 eV⁻¹, U = 4.497 eV
Ti (atom 45 and its equivalents): n₀ = 2.4258, χ₀ = -0.5402 eV⁻¹, χ = -0.1578 eV⁻¹, U = 4.446 eV
Ti (atom 46 and its equivalents): n₀ = 2.6294, χ₀ = -0.4515 eV⁻¹, χ = -0.1601 eV⁻¹, U = 4.031 eV
Ti (atom 47 and its equivalents): n₀ = 2.5586, χ₀ = -0.6893 eV⁻¹, χ = -0.1681 eV⁻¹, U = 4.497 eV
Ti (atom 48 and its equivalents): n₀ = 2.4447, χ₀ = -0.3562 eV⁻¹, χ = -0.1480 eV⁻¹, U = 3.937 eV
Ti (atom 49 and its equivalents): n₀ = 2.4778, χ₀ = -0.3473 eV⁻¹, χ = -0.1491 eV⁻¹, U = 3.818 eV
V (atom 50 and its equivalents): n₀ = 3.6305, χ₀ = -0.1724 eV⁻¹, χ = -0.0980 eV⁻¹, U = 4.394 eV
V (atom 51 and its equivalents): n₀ = 3.6381, χ₀ = -0.1904 eV⁻¹, χ = -0.1022 eV⁻¹, U = 4.510 eV

Our DFT code, linear response in r²SCAN+U, polymorph F2, in the lowest state of the search below, with U in = Ti 4.22 eV, V 4.45 eV, cell repeated 1×1×1
Crystal: 56 atoms, lattice volume = 1115.858 Å³
Ti (atom 42 and its equivalents): n₀ = 2.6173, χ₀ = -0.4510 eV⁻¹, χ = -0.1599 eV⁻¹, U = 4.037 eV
Ti (atom 43 and its equivalents): n₀ = 2.4147, χ₀ = -0.5328 eV⁻¹, χ = -0.1572 eV⁻¹, U = 4.449 eV
Ti (atom 44 and its equivalents): n₀ = 2.5496, χ₀ = -0.6870 eV⁻¹, χ = -0.1680 eV⁻¹, U = 4.497 eV
Ti (atom 45 and its equivalents): n₀ = 2.4159, χ₀ = -0.5286 eV⁻¹, χ = -0.1571 eV⁻¹, U = 4.440 eV
Ti (atom 46 and its equivalents): n₀ = 2.6188, χ₀ = -0.4443 eV⁻¹, χ = -0.1597 eV⁻¹, U = 4.012 eV
Ti (atom 47 and its equivalents): n₀ = 2.5496, χ₀ = -0.6865 eV⁻¹, χ = -0.1679 eV⁻¹, U = 4.497 eV
Ti (atom 48 and its equivalents): n₀ = 2.4335, χ₀ = -0.3487 eV⁻¹, χ = -0.1472 eV⁻¹, U = 3.917 eV
Ti (atom 49 and its equivalents): n₀ = 2.4649, χ₀ = -0.3414 eV⁻¹, χ = -0.1482 eV⁻¹, U = 3.808 eV
V (atom 50 and its equivalents): n₀ = 3.6161, χ₀ = -0.1618 eV⁻¹, χ = -0.0952 eV⁻¹, U = 4.317 eV
V (atom 51 and its equivalents): n₀ = 3.6246, χ₀ = -0.1774 eV⁻¹, χ = -0.0992 eV⁻¹, U = 4.431 eV

U by element, polymorph F2. The U used comes from the state before the last search, as the mean over that element's sites, and the last column is how far it moves when recalculated in that search's lowest state
element  U used (eV)  from             change (eV)
Ti       4.22         linear response  -0.01
V        4.45         linear response  -0.08

Occupation-matrix control in r²SCAN+U, polymorph F2, Ti with 1 electrons on four of the cell's eight Ti ions, over which the whole cell's energy is shared, while the others start as they last ended: 5 of 5 starts converged (the shell has 5 high-spin fillings), and the lowest 5 are listed. Heights are counted from the state that the search began with, which lies below them all
start            above lowest (eV an ion)  gap (eV)  moments (μB)
↑ xz, ↓ none     0.0076                    0.41      S |m| 0.00 to 0.11 Ti |m| 0.06 to 0.89 V +2.45,+2.43 Nb -0.28,-0.27
↑ z2, ↓ none     0.0087                    0.43      S |m| 0.00 to 0.11 Ti |m| 0.06 to 0.89 V +2.45,+2.43 Nb -0.28,-0.27
↑ xy, ↓ none     0.0145                    0.42      S |m| 0.00 to 0.11 Ti |m| 0.05 to 0.90 V +2.45,+2.44 Nb +0.31,+0.30
↑ yz, ↓ none     0.0491                    0.27      Ti |m| 0.06 to 0.88 V +2.45,+2.45 Nb -0.25,-0.27
↑ x2-y2, ↓ none  0.0546                    0.27      Ti |m| 0.06 to 0.87 V +2.45,+2.45 Nb -0.26,-0.27

Occupation-matrix control in r²SCAN+U, polymorph F2, Ti with 0 electrons on four of the cell's eight Ti ions, over which the whole cell's energy is shared, while the others start as they last ended: 1 of 1 starts converged (the shell has 1 high-spin filling), and the lowest 1 are listed. Heights are counted from the state that the search began with, which lies below them all
start           above lowest (eV an ion)  gap (eV)  moments (μB)
↑ none, ↓ none  0.0076                    0.41      S |m| 0.00 to 0.11 Ti |m| 0.04 to 0.90 V +2.45,+2.44 Nb +0.31,+0.30

Occupation-matrix control in r²SCAN+U, polymorph F2, V with 0 electrons: 1 of 1 starts converged (the shell has 1 high-spin filling), and the lowest 1 are listed. Heights are counted from the state that the search began with, which lies below them all
start           above lowest (eV an ion)  gap (eV)  moments (μB)
↑ none, ↓ none  0.5180                    0.43      Ti |m| 0.00 to 0.89 V +0.09,+2.45 Nb -0.27,-0.27

U-ramping in r²SCAN+U, polymorph F2
share of U  E (eV)        gap (eV)
0           -94123.03851  0.0
0.1         -94119.45364  0.0
0.2         -94115.9345   0.0
0.4         -94109.31684  0.496
0.6         -94102.94945  0.519
0.8         -94096.83484  0.278
1           -94091.26851  0.418

The routes to the ground state at that U, polymorph F2. Each is named for its start, which the run is free to leave. The fillings tried have the nominal charge's count of electrons, or one within an electron of it. Where none of them beat the state that the search began with, an element's lowest filling is that state's
route                          E (eV)        gap (eV)  moments (μB)
lowest of all                  -94091.29241  0.415     S |m| 0.00 to 0.11 Ti +0.90,+0.58,+0.05,+0.59,-0.90,+0.04,+0.80,+0.88 V +2.45,+2.44 Nb +0.30,+0.30
each element's lowest filling  -94091.2621   0.413     S |m| 0.00 to 0.11 Ti +0.90,+0.58,+0.04,+0.59,+0.90,+0.05,+0.80,+0.88 V +2.45,+2.44 Nb +0.31,+0.30
Our code's search              -94091.26214  0.417     S |m| 0.00 to 0.11 Ti +0.90,+0.58,+0.05,+0.59,+0.90,+0.05,+0.80,+0.88 V +2.45,+2.44 Nb +0.31,+0.30
U-ramping                      -94091.26851  0.418     S |m| 0.00 to 0.11 Ti -0.89,+0.58,+0.03,+0.58,-0.89,+0.04,+0.80,+0.88 V +2.45,+2.44 Nb +0.30,+0.30

Unlike fillings after relaxation of the cell and atoms in r²SCAN+U+D4, polymorph F2. The spin orders are calculated on filling 1
state      atoms  volume (Å³ an atom)  space group  E (eV)        gap (eV)  moments (μB)
filling 1  56     21.123               P1           -94099.53996  0.683     Ti +1.00,+0.07,+0.14,+0.85,+1.00,+0.14,+0.87,+0.89 V +2.55,+2.56 Nb +0.32,+0.32
filling 2  56     21.124               P1           -94099.54245  0.69      Ti +1.00,+0.85,+0.15,+0.07,+1.00,+0.16,+0.89,+0.87 V +2.55,+2.56 Nb +0.32,+0.32
filling 3  56     21.041               P1           -94098.72649  0.693     Ti +0.99,+0.87,-0.04,+0.89,+0.99,-0.06,+0.87,+0.87 V +0.06,+2.55 Nb -0.30,-0.30

The same in HSE06+D4, polymorph F2
state      E (eV)        gap (eV)  moments (μB)
filling 2  -93898.83275  0.0       Ti +0.81,+0.76,+0.02,+0.12,+0.80,+0.02,+0.83,+0.82 V +2.48,+2.48
filling 1  -93898.84139  0.0       Ti +0.81,+0.12,+0.02,+0.76,+0.81,+0.02,+0.82,+0.83 V +2.48,+2.48
filling 3  -93898.46841  0.87      Ti +0.81,+0.81,+0.00,+0.84,+0.81,+0.00,+0.81,+0.81 V +0.03,+2.47 Nb -0.29,-0.30

The primitive cell to which the supercells and wavevectors below refer, and its spins, polymorph F2
a =   9.6670   0.1631   0.0070  (Å; length 9.668)
b =  -2.9830  10.4703   0.0021  (Å; length 10.887)
c =  -1.6802  -4.5256  11.6274  (Å; length 12.590)
element  fractional position   moment (μB)
Ti       0.9859 0.2564 0.8840  +1.00
Ti       0.3673 0.7962 0.6789  +0.85
Ti       0.4858 0.7546 0.3851  +1.00
Ti       0.1032 0.5349 0.4195  +0.88
Ti       0.8691 0.2993 0.1838  +0.89
V        0.7679 0.3430 0.4513  +2.55
V        0.2704 0.8441 0.9497  +2.56
smaller moments, which no order below turns over: Ti +0.14, Ti +0.14
The search's lowest state had opposed moments. At least one of them, on Ti, is too small in this relaxed state to count among these spins, so every order below may lie above a state that keeps it.


The order that is called the lowest from here on, polymorph F2
uddduudduuuddu in 200/010/001

Heisenberg fit, E = −Σ J s·s′ over pairs of unit spins within 7.0 Å, polymorph F2: 36 orders, rms energy 126.244 meV, rms miss of an order that is left out 101.496 meV
pair   distance (Å)  pairs a cell  J (meV)         error (meV)
Ti–Ti  3.31–3.31     1             6.825           10.521
Ti–Ti  3.67–3.67     1             10.656          10.862
Ti–Ti  3.95–3.95     1             12.444          10.401
Ti–Ti  4.01–4.01     2             -3.610          6.611
Ti–Ti  6.27–6.28     2             not determined
Ti–Ti  6.31–6.31     1             not determined
Ti–Ti  6.98–6.99     2             not determined
Ti–V   3.52–3.52     1             6.121           10.414
Ti–V   3.56–3.58     2             21.128          6.492
Ti–V   6.00–6.02     4             not determined
Ti–V   6.03–6.04     2             not determined
Ti–V   6.17–6.18     2             not determined
Ti–V   6.23–6.23     1             not determined




No Monte Carlo for polymorph F2, as the fit doesn't determine the couplings: it misses an order that is left out by over two fifths of the rms energy
range of the orders' energies, a spin, over k_B (K): 621

The lowest order after its own relaxation in r²SCAN+U+D4, polymorph F2. A supercell has its own k-mesh, so this energy doesn't compare with the primitive cell's
state         atoms  volume (Å³ an atom)  space group  E (eV)         gap (eV)  moments (μB)
lowest order  112    21.123               P1           -188199.10204  0.809     Ti |m| 0.06 to 1.01 V +2.55,-2.55,-2.55,+2.55 Nb +0.32,-0.31,-0.32,+0.31


Our DFT code, the lowest of the runs with spin–orbit coupling, polymorph F2. Fully relativistic potentials give this energy a zero of its own.
  R²SCAN+U gives a shell that isn't half full too little orbital moment, in an f shell by several times, so its orbital and total
  moments here are unreliable
Magnetization: |M| = 0.0000 μB,  M = (-0.0000, +0.0000, -0.0000) μB
E sigma→0 (E₀):  -188028.467436 eV
--- Hubbard shell moments (per corrected site; Tr N in electrons; μ in μ_B) ---
  shell 0 (Ti): Tr N=2.5276  μ_S=(+0.4053, +0.5432, +1.0205)  μ_L=(-0.0068, -0.0087, -0.0155)  μ=(+0.3985, +0.5345, +1.0050)
  shell 1 (Ti): Tr N=2.3173  μ_S=(-0.0265, -0.0349, -0.0666)  μ_L=(+0.0010, +0.0010, +0.0020)  μ=(-0.0255, -0.0339, -0.0646)
  shell 2 (Ti): Tr N=2.5018  μ_S=(+0.0565, +0.0755, +0.1416)  μ_L=(-0.0014, -0.0019, -0.0032)  μ=(+0.0551, +0.0735, +0.1385)
  shell 3 (Ti): Tr N=2.3383  μ_S=(-0.3445, -0.4621, -0.8678)  μ_L=(+0.0080, +0.0126, +0.0152)  μ=(-0.3366, -0.4495, -0.8526)
  shell 4 (Ti): Tr N=2.5243  μ_S=(-0.4034, -0.5412, -1.0169)  μ_L=(+0.0064, +0.0083, +0.0163)  μ=(-0.3970, -0.5329, -1.0006)
  (the other shells' lines are left out)

Our DFT code, high-frequency dielectric tensor by linear response in HSE06, polymorph F2, and the hybrid's share of exact exchange
  5.487    0.866    0.890
  0.866    6.167    0.960
  0.890    0.960    7.558
3 / trace = 3 / 19.212 = 0.156
Our DFT code warned that the k-mesh looks too coarse for this response.


The lowest order's own cell after that relaxation, and its moments over 0.3 μB, polymorph F2
a =  -3.0630  10.3857  -0.0157  (Å; length 10.828)
b =  -1.6221  -4.4794  11.3822  (Å; length 12.339)
c =  19.1598   0.1263   0.0087  (Å; length 19.160)
element  fractional position   moment (μB)
Ti       0.2569 0.8836 0.4889  +0.74
Ti       0.0296 0.9119 0.2961  -0.43
Ti       0.8082 0.6914 0.1867  -0.49
Ti       0.7602 0.3870 0.2412  -0.73
Ti       0.5303 0.4186 0.0503  -0.76
Ti       0.3051 0.1896 0.4336  +0.86
V        0.3407 0.4499 0.3862  +2.39
V        0.8421 0.9475 0.1370  -2.37
Nb       0.6311 0.0005 0.4512  +0.33
Nb       0.8699 0.2393 0.0707  -0.33
Ti       0.2569 0.8836 0.9889  -0.74
Ti       0.0296 0.9119 0.7961  +0.43
Ti       0.8082 0.6914 0.6867  +0.49
Ti       0.7602 0.3870 0.7412  +0.73
Ti       0.5303 0.4186 0.5503  +0.76
Ti       0.3052 0.1896 0.9336  -0.86
V        0.3407 0.4499 0.8862  -2.39
V        0.8421 0.9475 0.6370  +2.37
Nb       0.6311 0.0005 0.9512  -0.33
Nb       0.8699 0.2393 0.5706  +0.33

Starting structure, polymorph F3 (state F3-1), as r²SCAN+rVV10 relaxed it
atoms  volume (Å³ an atom)
56     19.922

Our DFT code, linear response in r²SCAN+U, polymorph F3, in a first state, with U in = Ti 4.0 eV, V 4.0 eV, cell repeated 1×1×1
Crystal: 56 atoms, lattice volume = 1115.632 Å³
Ti (atom 42 and its equivalents): n₀ = 2.6197, χ₀ = -0.4694 eV⁻¹, χ = -0.1606 eV⁻¹, U = 4.095 eV
Ti (atom 43 and its equivalents): n₀ = 2.4581, χ₀ = -0.3588 eV⁻¹, χ = -0.1486 eV⁻¹, U = 3.934 eV
Ti (atom 44 and its equivalents): n₀ = 2.5544, χ₀ = -0.6979 eV⁻¹, χ = -0.1682 eV⁻¹, U = 4.512 eV
Ti (atom 45 and its equivalents): n₀ = 2.5355, χ₀ = -0.7178 eV⁻¹, χ = -0.1679 eV⁻¹, U = 4.561 eV
Ti (atom 46 and its equivalents): n₀ = 2.5577, χ₀ = -0.6937 eV⁻¹, χ = -0.1682 eV⁻¹, U = 4.504 eV
Ti (atom 47 and its equivalents): n₀ = 2.4863, χ₀ = -0.3692 eV⁻¹, χ = -0.1507 eV⁻¹, U = 3.917 eV
Ti (atom 48 and its equivalents): n₀ = 2.4905, χ₀ = -0.4012 eV⁻¹, χ = -0.1514 eV⁻¹, U = 4.108 eV
Ti (atom 49 and its equivalents): n₀ = 2.4538, χ₀ = -0.3488 eV⁻¹, χ = -0.1476 eV⁻¹, U = 3.898 eV
V (atom 50 and its equivalents): n₀ = 3.6295, χ₀ = -0.1658 eV⁻¹, χ = -0.0963 eV⁻¹, U = 4.337 eV
V (atom 51 and its equivalents): n₀ = 3.6543, χ₀ = -0.2095 eV⁻¹, χ = -0.1060 eV⁻¹, U = 4.640 eV

Our DFT code, linear response in r²SCAN+U, polymorph F3, in the lowest state of the search below, with U in = Ti 4.19 eV, V 4.49 eV, cell repeated 1×1×1
Crystal: 56 atoms, lattice volume = 1115.632 Å³
Ti (atom 42 and its equivalents): n₀ = 2.6112, χ₀ = -0.4492 eV⁻¹, χ = -0.1600 eV⁻¹, U = 4.025 eV
Ti (atom 43 and its equivalents): n₀ = 2.4473, χ₀ = -0.3364 eV⁻¹, χ = -0.1470 eV⁻¹, U = 3.822 eV
Ti (atom 44 and its equivalents): n₀ = 2.5433, χ₀ = -0.6923 eV⁻¹, χ = -0.1679 eV⁻¹, U = 4.510 eV
Ti (atom 45 and its equivalents): n₀ = 2.6179, χ₀ = -0.4497 eV⁻¹, χ = -0.1599 eV⁻¹, U = 4.031 eV
Ti (atom 46 and its equivalents): n₀ = 2.5499, χ₀ = -0.6897 eV⁻¹, χ = -0.1680 eV⁻¹, U = 4.503 eV
Ti (atom 47 and its equivalents): n₀ = 2.3900, χ₀ = -0.6317 eV⁻¹, χ = -0.1638 eV⁻¹, U = 4.500 eV
Ti (atom 48 and its equivalents): n₀ = 2.4701, χ₀ = -0.3869 eV⁻¹, χ = -0.1503 eV⁻¹, U = 4.058 eV
Ti (atom 49 and its equivalents): n₀ = 2.4452, χ₀ = -0.3435 eV⁻¹, χ = -0.1469 eV⁻¹, U = 3.890 eV
V (atom 50 and its equivalents): n₀ = 3.6140, χ₀ = -0.1531 eV⁻¹, χ = -0.0928 eV⁻¹, U = 4.239 eV
V (atom 51 and its equivalents): n₀ = 3.6269, χ₀ = -0.2244 eV⁻¹, χ = -0.1096 eV⁻¹, U = 4.608 eV

U by element, polymorph F3. The U used comes from the state before the last search, as the mean over that element's sites, and the last column is how far it moves when recalculated in that search's lowest state
element  U used (eV)  from             change (eV)
Ti       4.19         linear response  -0.02
V        4.49         linear response  -0.07

Occupation-matrix control in r²SCAN+U, polymorph F3, Ti with 1 electrons on five of the cell's eight Ti ions, over which the whole cell's energy is shared, while the others start as they last ended: 5 of 5 starts converged (the shell has 5 high-spin fillings), and the lowest 5 are listed
start            above lowest (eV an ion)  gap (eV)  moments (μB)
↑ xz, ↓ none     0.0000                    0.14      Ti |m| 0.04 to 0.89 V +2.45,+2.38 Nb -0.20,-0.19
↑ x2-y2, ↓ none  0.0000                    0.14      Ti |m| 0.04 to 0.89 V +2.45,+2.38 Nb -0.20,-0.19
↑ xy, ↓ none     0.0132                    0.12      Ti |m| 0.04 to 0.88 V +2.44,+2.38 Nb -0.16,-0.16
↑ z2, ↓ none     0.0464                    0.18      S |m| 0.00 to 0.12 Ti |m| 0.04 to 0.91 V +2.43,+2.38
↑ yz, ↓ none     0.0885                    0.00      Ti |m| 0.04 to 0.87 V +2.44,+2.38

Occupation-matrix control in r²SCAN+U, polymorph F3, Ti with 0 electrons on three of the cell's eight Ti ions, over which the whole cell's energy is shared, while the others start as they last ended: 1 of 1 starts converged (the shell has 1 high-spin filling), and the lowest 1 are listed. Heights are counted from the state that the search began with, which lies below them all
start           above lowest (eV an ion)  gap (eV)  moments (μB)
↑ none, ↓ none  0.0010                    0.12      Ti |m| 0.02 to 0.89 V +2.44,+2.38 Nb -0.16,-0.16

Occupation-matrix control in r²SCAN+U, polymorph F3, V with 0 electrons: 1 of 1 starts converged (the shell has 1 high-spin filling), and the lowest 1 are listed. Heights are counted from the state that the search began with, which lies below them all
start           above lowest (eV an ion)  gap (eV)  moments (μB)
↑ none, ↓ none  0.2270                    0.38      Ti |m| 0.03 to 0.88 V +2.44,+1.89

U-ramping in r²SCAN+U, polymorph F3
share of U  E (eV)        gap (eV)
0           -94122.93994  0.0
0.1         -94119.35704  0.0
0.2         -94115.89171  0.225
0.4         -94109.23975  0.579
0.6         -94102.87637  0.628
0.8         -94096.78388  0.376
1           -94090.92878  0.078

The routes to the ground state at that U, polymorph F3. Each is named for its start, which the run is free to leave. The fillings tried have the nominal charge's count of electrons, or one within an electron of it. Where none of them beat the state that the search began with, an element's lowest filling is that state's
route                          E (eV)        gap (eV)  moments (μB)
lowest of all                  -94091.18041  0.292     Ti +0.89,+0.87,+0.08,+0.90,+0.03,+0.36,+0.80,+0.81 V +2.44,+2.35 Nb -0.27,-0.26
each element's lowest filling  -94091.14874  0.137     Ti +0.28,+0.86,+0.05,+0.89,+0.04,+0.83,+0.86,+0.80 V +2.45,+2.38 Nb -0.20,-0.19
Our code's search              -94091.18041  0.292     Ti +0.89,+0.87,+0.08,+0.90,+0.03,+0.36,+0.80,+0.81 V +2.44,+2.35 Nb -0.27,-0.26
U-ramping                      -94090.92878  0.078     S |m| 0.00 to 0.11 Ti -0.89,+0.61,+0.05,-0.91,-0.00,+0.36,+0.80,+0.60 V +2.43,+2.35

Unlike fillings after relaxation of the cell and atoms in r²SCAN+U+D4, polymorph F3. The spin orders are calculated on filling 1
state      atoms  volume (Å³ an atom)  space group  E (eV)        gap (eV)  moments (μB)
filling 1  56     21.086               P1           -94099.51624  0.69      Ti +0.98,+0.89,+0.21,+1.00,+0.18,+0.06,+0.88,+0.87 V +2.55,+2.51 Nb -0.31,-0.29
filling 2  56     21.047               P1           -94099.71756  0.36      P -0.16,+0.01 Ti +0.99,+0.87,+0.01,+1.00,+0.03,+0.87,+0.86,+0.87 V +2.54,+2.51 Nb +0.34,+0.25
filling 3  56     21.07                P1           -94098.60247  0.626     Ti +0.98,+0.88,+0.37,+0.99,+0.31,+0.04,+0.89,+0.87 V +2.54,+1.92

The same in HSE06+D4, polymorph F3
state      E (eV)        gap (eV)  moments (μB)
filling 2  -93898.04718  0.646     P -0.11,+0.01 Ti +0.81,+0.81,+0.04,+0.82,+0.04,+0.82,+0.60,+0.82 V +2.47,+2.40 Nb +0.38,+0.29
filling 1  -93898.47876  0.863     Ti +0.81,+0.83,+0.02,+0.82,-0.01,+0.11,+0.81,+0.82 V +2.48,+2.40 Nb -0.31,-0.28
filling 3  -93898.41314  0.909     Ti +0.80,+0.83,+0.02,+0.81,+0.01,+0.06,+0.81,+0.82 V +2.47,+1.77

The primitive cell to which the supercells and wavevectors below refer, and its spins, polymorph F3
a =  10.4025   0.0720   0.0400  (Å; length 10.403)
b =   3.8641  10.7432  -0.1331  (Å; length 11.418)
c =   3.9427   1.5622  10.5862  (Å; length 11.404)
element  fractional position   moment (μB)
Ti       0.3789 0.1197 0.6103  +0.98
Ti       0.1212 0.9084 0.6634  +0.89
Ti       0.3666 0.6229 0.1163  +1.00
Ti       0.8915 0.2225 0.2056  +0.88
Ti       0.1148 0.6743 0.9054  +0.87
V        0.8949 0.7165 0.7193  +2.55
V        0.1176 0.1600 0.4054  +2.51
smaller moments, which no order below turns over: Ti +0.21, Ti +0.18


No Monte Carlo for polymorph F3, as the fit doesn't determine the couplings: it misses an order that is left out by over two fifths of the rms energy
range of the orders' energies, a spin, over k_B (K): 332

Our DFT code, the lowest of the runs with spin–orbit coupling, polymorph F3. Fully relativistic potentials give this energy a zero of its own.
  R²SCAN+U gives a shell that isn't half full too little orbital moment, in an f shell by several times, so its orbital and total
  moments here are unreliable
Magnetization: |M| = 0.0012 μB,  M = (+0.0000, +0.0012, -0.0002) μB
E sigma→0 (E₀):  -94013.449595 eV
--- Hubbard shell moments (per corrected site; Tr N in electrons; μ in μ_B) ---
  shell 0 (Ti): Tr N=2.5251  μ_S=(-0.1382, -1.1810, +0.1782)  μ_L=(-0.0011, +0.0131, -0.0066)  μ=(-0.1392, -1.1679, +0.1715)
  shell 1 (Ti): Tr N=2.3189  μ_S=(-0.1177, -1.0060, +0.1518)  μ_L=(-0.0040, +0.0198, -0.0030)  μ=(-0.1217, -0.9862, +0.1488)
  shell 2 (Ti): Tr N=2.5935  μ_S=(+0.1301, +1.1124, -0.1680)  μ_L=(+0.0010, -0.0117, +0.0031)  μ=(+0.1311, +1.1007, -0.1649)
  shell 3 (Ti): Tr N=2.5346  μ_S=(+0.1436, +1.2257, -0.1848)  μ_L=(+0.0005, -0.0149, +0.0063)  μ=(+0.1441, +1.2108, -0.1785)
  shell 4 (Ti): Tr N=2.5045  μ_S=(+0.0416, +0.3549, -0.0534)  μ_L=(-0.0008, -0.0060, +0.0010)  μ=(+0.0408, +0.3488, -0.0524)
  (the other shells' lines are left out)

Our DFT code, high-frequency dielectric response in HSE06, polymorph F3
The run gave no tensor, so it sets no share of exact exchange, and the final method is HSE06+D4.


Starting structure, polymorph S42, from a relaxation in r²SCAN+rVV10 that didn't meet its tolerances
atoms  volume (Å³ an atom)
56     20.198

Our DFT code, linear response in r²SCAN+U, polymorph S42, in a first state, with U in = Ti 4.0 eV, V 4.0 eV, cell repeated 1×1×1
Crystal: 56 atoms, lattice volume = 1131.115 Å³
Ti (atom 42 and its equivalents): n₀ = 2.5714, χ₀ = -0.7245 eV⁻¹, χ = -0.1705 eV⁻¹, U = 4.484 eV
Ti (atom 43 and its equivalents): n₀ = 2.6201, χ₀ = -0.6801 eV⁻¹, χ = -0.1691 eV⁻¹, U = 4.442 eV
Ti (atom 44 and its equivalents): n₀ = 2.4410, χ₀ = -0.3549 eV⁻¹, χ = -0.1477 eV⁻¹, U = 3.941 eV
Ti (atom 45 and its equivalents): n₀ = 2.4755, χ₀ = -0.3501 eV⁻¹, χ = -0.1497 eV⁻¹, U = 3.818 eV
Ti (atom 46 and its equivalents): n₀ = 2.5761, χ₀ = -0.7372 eV⁻¹, χ = -0.1710 eV⁻¹, U = 4.490 eV
Ti (atom 47 and its equivalents): n₀ = 2.6120, χ₀ = -0.7069 eV⁻¹, χ = -0.1697 eV⁻¹, U = 4.477 eV
Ti (atom 48 and its equivalents): n₀ = 2.4489, χ₀ = -0.3476 eV⁻¹, χ = -0.1472 eV⁻¹, U = 3.910 eV
Ti (atom 49 and its equivalents): n₀ = 2.4738, χ₀ = -0.3411 eV⁻¹, χ = -0.1486 eV⁻¹, U = 3.789 eV
V (atom 50 and its equivalents): n₀ = 3.6381, χ₀ = -0.2708 eV⁻¹, χ = -0.1202 eV⁻¹, U = 4.623 eV
V (atom 51 and its equivalents): n₀ = 3.6338, χ₀ = -0.1761 eV⁻¹, χ = -0.0990 eV⁻¹, U = 4.415 eV

Our DFT code, linear response in r²SCAN+U, polymorph S42, in the lowest state of the search below, with U in = Ti 4.17 eV, V 4.52 eV, cell repeated 1×1×1
Crystal: 56 atoms, lattice volume = 1131.115 Å³
Ti (atom 42 and its equivalents): n₀ = 2.5696, χ₀ = -0.7381 eV⁻¹, χ = -0.1748 eV⁻¹, U = 4.366 eV
Ti (atom 43 and its equivalents): n₀ = 2.5583, χ₀ = -0.7012 eV⁻¹, χ = -0.1661 eV⁻¹, U = 4.596 eV
Ti (atom 44 and its equivalents): n₀ = 2.4353, χ₀ = -0.3554 eV⁻¹, χ = -0.1488 eV⁻¹, U = 3.900 eV
Ti (atom 45 and its equivalents): n₀ = 2.4664, χ₀ = -0.3521 eV⁻¹, χ = -0.1510 eV⁻¹, U = 3.778 eV
Ti (atom 46 and its equivalents): n₀ = 2.6209, χ₀ = -0.4590 eV⁻¹, χ = -0.1609 eV⁻¹, U = 4.038 eV
Ti (atom 47 and its equivalents): n₀ = 2.6032, χ₀ = -0.7092 eV⁻¹, χ = -0.1738 eV⁻¹, U = 4.343 eV
Ti (atom 48 and its equivalents): n₀ = 2.4631, χ₀ = -0.3401 eV⁻¹, χ = -0.1489 eV⁻¹, U = 3.770 eV
Ti (atom 49 and its equivalents): n₀ = 2.4363, χ₀ = -0.3465 eV⁻¹, χ = -0.1478 eV⁻¹, U = 3.875 eV
V (atom 50 and its equivalents): n₀ = 3.6249, χ₀ = -0.2507 eV⁻¹, χ = -0.1182 eV⁻¹, U = 4.472 eV
V (atom 51 and its equivalents): n₀ = 3.6170, χ₀ = -0.1657 eV⁻¹, χ = -0.0969 eV⁻¹, U = 4.275 eV



Occupation-matrix control in r²SCAN+U, polymorph S42, Ti with 0 electrons on four of the cell's eight Ti ions, over which the whole cell's energy is shared, while the others start as they last ended: 1 of 1 starts converged (the shell has 1 high-spin filling), and the lowest 1 are listed. Heights are counted from the state that the search began with, which lies below them all
start           above lowest (eV an ion)  gap (eV)  moments (μB)
↑ none, ↓ none  0.0025                    0.00      Ti |m| 0.39 to 0.88 V +2.33,+2.45 Nb +0.21,+0.18

Occupation-matrix control in r²SCAN+U, polymorph S42, Ti with 1 electrons on four of the cell's eight Ti ions, over which the whole cell's energy is shared, while the others start as they last ended: 5 of 5 starts converged (the shell has 5 high-spin fillings), and the lowest 5 are listed
start            above lowest (eV an ion)  gap (eV)  moments (μB)
↑ z2, ↓ none     0.0000                    0.00      S |m| 0.01 to 0.12 Ti |m| 0.43 to 0.89 V +2.32,+2.45 Nb +0.20,+0.03
↑ x2-y2, ↓ none  0.0094                    0.02      S |m| 0.00 to 0.13 Ti |m| 0.18 to 0.88 V +2.30,+2.43 Nb +0.10,+0.03
↑ yz, ↓ none     0.0247                    0.00      Ti |m| 0.21 to 0.87 V +2.32,+2.45 Nb +0.16,+0.18
↑ xy, ↓ none     0.0398                    0.00      Ti |m| 0.43 to 0.88 V +2.33,+2.45 Nb +0.20,+0.19
↑ xz, ↓ none     0.0418                    0.00      Ti |m| 0.43 to 0.87 V +2.33,+2.45 Nb +0.20,+0.19

Occupation-matrix control in r²SCAN+U, polymorph S42, V with 0 electrons: 1 of 1 starts converged (the shell has 1 high-spin filling), and the lowest 1 are listed. Heights are counted from the state that the search began with, which lies below them all
start           above lowest (eV an ion)  gap (eV)  moments (μB)
↑ none, ↓ none  0.3712                    0.00      Ti |m| 0.05 to 0.86 V +2.31,-0.85 Nb -0.18,+0.18

U-ramping in r²SCAN+U, polymorph S42
share of U  E (eV)        gap (eV)
0           -94123.05571  0.0
0.1         -94119.38296  0.0
0.2         -94115.76753  0.0
0.4         -94108.70912  0.0
0.6         -94101.87647  0.0
0.8         -94095.55359  0.0
1           -94090.12252  0.057

The routes to the ground state at that U, polymorph S42. Each is named for its start, which the run is free to leave. The fillings tried have the nominal charge's count of electrons, or one within an electron of it. Where none of them beat the state that the search began with, an element's lowest filling is that state's
route                          E (eV)        gap (eV)  moments (μB)
lowest of all                  -94090.31488  0.0       Ti +0.41,-0.04,+0.80,+0.87,+0.89,+0.54,+0.78,+0.73 V -2.30,+2.45 Nb +0.21,+0.03
each element's lowest filling  -94089.76848  0.0       Ti +0.43,+0.50,+0.79,+0.87,+0.49,+0.86,+0.40,+0.67 V +2.31,+2.45 Nb +0.20,+0.13
Our code's search              -94090.31488  0.0       Ti +0.41,-0.04,+0.80,+0.87,+0.89,+0.54,+0.78,+0.73 V -2.30,+2.45 Nb +0.21,+0.03
U-ramping                      -94090.12252  0.057     S |m| 0.01 to 0.11 Ti +0.06,-0.84,+0.79,+0.87,+0.89,+0.86,+0.47,+0.66 V +2.32,+2.45

Unlike fillings after relaxation of the cell and atoms in r²SCAN+U+D4, polymorph S42. The spin orders are calculated on filling 2
state                      atoms  volume (Å³ an atom)  space group  E (eV)        gap (eV)  moments (μB)
filling 1 (stopped short)  56     21.084               P1           -94098.9498   0.0       Ti +0.75,+0.17,+0.87,+0.87,+1.02,+0.95,+0.89,+0.87 V +2.46,+2.55 Nb +0.12,+0.03
filling 2                  56     21.209               P1           -94099.65672  0.672     P +0.00,-0.19 S |m| 0.01 to 0.10 Ti +0.96,+0.06,+0.87,+0.87,+1.00,+0.98,+0.88,+0.87 V +2.50,+2.53

The primitive cell to which the supercells and wavevectors below refer, and its spins, polymorph S42
a =   7.0773  -0.0191  -0.0269  (Å; length 7.077)
b =  -0.0243  10.4365   0.2291  (Å; length 10.439)
c =  -0.0554   2.4900  16.1350  (Å; length 16.326)
element  fractional position   moment (μB)
Ti       0.4975 0.8592 0.5634  +0.96
Ti       0.7484 0.7651 0.3495  +0.87
Ti       0.2375 0.7655 0.3491  +0.87
Ti       0.4925 0.3017 0.0541  +1.00
Ti       0.7446 0.6694 0.9513  +0.98
Ti       0.7524 0.2678 0.8474  +0.88
Ti       0.2303 0.2718 0.8440  +0.87
V        0.0010 0.2267 0.6645  +2.50
V        0.9910 0.7231 0.1641  +2.53

Collinear spin orders in r²SCAN+U, polymorph S42: the lowest 14 of 38, each against parallel spins in its own supercell (rows of the matrix on the primitive cell)
supercell    spins               above parallel (meV a primitive cell)  gap (eV)
110/020/001  uddudddudduuduuudu  -14.057                                0.71
110/020/001  uuuuuuuuudddddddud  -11.861                                0.70
100/010/001  udddddddd           -0.550                                 0.67
100/011/002  uuuuddddudddduuuud  -0.495                                 0.70
100/010/001  uuuddduuu           0.586                                  0.67
100/010/001  udduduuud           0.831                                  0.67
100/010/001  uuuududdu           2.063                                  0.67
100/010/001  udduddddd           2.732                                  0.67
100/010/001  uuuduuuuu           3.315                                  0.67
100/010/001  udduuuuud           4.092                                  0.67
100/010/001  uuuuudddu           4.257                                  0.67
100/010/001  udduduudd           4.300                                  0.67
110/020/001  duuudduududddudddd  5.172                                  0.69
100/010/001  uuudddddu           6.142                                  0.67

The order that is called the lowest from here on, polymorph S42
uddudddudduuduuudu in 110/020/001

Heisenberg fit, E = −Σ J s·s′ over pairs of unit spins within 7.0 Å, polymorph S42: 38 orders, rms energy 18.312 meV, rms miss of an order that is left out 10.490 meV
pair   distance (Å)  pairs a cell  J (meV)         error (meV)
Ti–Ti  3.38–3.46     2             -0.738          1.020
Ti–Ti  3.62–3.70     2             2.729           1.065
Ti–Ti  3.93–3.95     2             0.534           0.866
Ti–Ti  4.20–4.30     3             0.018           0.590
Ti–Ti  4.79–4.79     1             not determined
Ti–Ti  5.91–5.99     2             not determined
Ti–Ti  6.18–6.31     3             not determined
Ti–Ti  6.49–6.59     4             not determined
Ti–Ti  6.75–6.75     1             not determined
Ti–Ti  6.96–6.96     2             not determined
Ti–V   3.44–3.58     4             2.131           0.546
Ti–V   4.00–4.00     1             not determined
Ti–V   5.67–5.68     2             not determined
Ti–V   6.13–6.27     6             not determined
Ti–V   6.47–6.47     1             not determined
Ti–V   6.96–6.96     2             not determined

Our DFT code, HSE06, polymorph S42, the lowest order, run in supercell 110/020/001
Crystal: 112 atoms, lattice volume = 2375.432 Å³
Magnetization: 0.0000 μB (432.0000 up, 432.0000 down)
Absolute magnetization: 29.8320 μB (∫|ρ↑−ρ↓|, with the PAW one-centre terms)
E sigma→0 (E₀):  -187765.516943 eV
